# Local structure and the atoms' vibrations: VCo5F20, polymorph S10

The nominal charges in VCo5F20 are V +5, Co +3 and F -1.

Local structure and the atoms' vibrations of polymorph S10: near contacts, from the learned potential's harmonic phonons
| Pair | Contacts in the primitive cell | Mean length (Å) | Static variance (Å²) | Thermal σ² at 20 K (Å²) | At 300 K | Range of lengths (Å) | Range of σ² at 300 K |
| --- | --- | --- | --- | --- | --- | --- | --- |
| V–F from 1.69 Å | 8 | 1.710 | 0.0002 | 0.0016 | 0.0017 | 1.692 to 1.725 | 0.0017 to 0.0018 |
| V–F from 1.94 Å | 4 | 1.965 | 0.0007 | 0.0034 | 0.0065 | 1.935 to 1.993 | 0.0049 to 0.0081 |
| Co–F | 58 | 1.896 | 0.0019 | 0.0029 | 0.0047 | 1.704 to 1.962 | 0.0017 to 0.0068 |

The atoms' vibrations in S10, where β is the reduced partition function ratio for a nominal isotope one unit heavier than the element's mean mass
| Element | Kinetic energy at 300 K (meV) | Mean force constant (N/m) | 1000 ln β per mass unit at 300 K | At 600 K |
| --- | --- | --- | --- | --- |
| F | 47.49 | 145 | 16.86 | 4.53 |
| V | 54.19 | 741 | 11.48 | 3.25 |
| Co | 45.65 | 345 | 4.44 | 1.17 |

Limits and warnings
The motion is harmonic, so the peaks are symmetric. These values have no error bar of their own.
With the force constants interpolated between the supercell's own wave vectors, S10 has imaginary modes down to 0.19i THz, which are left out of any sum that meets them. At q = (−1/9, −1/18, −1/9) in the conventional cell's reciprocal axes, interpolation gives 0.19i THz, and a supercell that holds that wave vector gives 0.33 THz. So that mode is an artefact of the interpolation.
The potential has no spins, so magnetic order, its heat capacity and its coupling to the lattice are left out.
In S10 49% of the rms force at 600 K isn't harmonic, so its values at that temperature and above are rough.
No separate long-range electric term is added to the phonons, so the splitting of longitudinal from transverse optical modes is missing at Γ and rough near it.

Wall time and hardware
The phonons, the pair distributions and the neutron spectra together, in the learned potential, for S10 (52 atoms in the cell): 32 s on one H100 and 20 CPU cores, both shared with up to five other calculations.
